# Inelastic neutron scattering: NaTi3Al3Br4Cl18, polymorph S424

The nominal charges in NaTi3Al3Br4Cl18 are Na +1, Ti +4, Al +3, Br -1 and Cl -1.

Inelastic neutron scattering of polymorph S424: peaks of a powder's coherent one-phonon spectrum at 20 K, from the learned potential's phonons, averaged over Q from 2 to 10 1/Å
A peak is a bin, 0.98 meV wide, that stands over three combined standard errors above the dip between it and any higher one. The search starts after the first bin that lies wholly above 0.1 THz, and at most the ten highest are listed.
| Energy (meV) | THz | S (fm² per meV and atom) | Standard error of S over ten batches of directions |
| --- | --- | --- | --- |
| 2.5 | 0.59 | 1.6585 | ±0.0151 |
| 13.2 | 3.20 | 0.4658 | ±0.0035 |
| 15.2 | 3.68 | 0.3225 | ±0.0033 |
| 19.1 | 4.63 | 0.0746 | ±0.0014 |
| 21.1 | 5.10 | 0.1350 | ±0.0014 |
| 37.8 | 9.13 | 0.0383 | ±0.0012 |
| 40.7 | 9.84 | 0.0492 | ±0.0004 |
| 42.7 | 10.32 | 0.0384 | ±0.0006 |
| 45.6 | 11.03 | 0.0201 | ±0.0004 |
| 61.3 | 14.82 | 0.0265 | ±0.0004 |

Limits and warnings
The bars cover the sampling alone. Incoherent scattering, absorption, scattering by several phonons and the modes' widths are left out, as is which Q and E an instrument can reach.
With the force constants interpolated between the supercell's own wave vectors, S424 has imaginary modes down to 0.07i THz, which are left out of any sum that meets them. At q = (0, 0, 1/6) in the conventional cell's reciprocal axes, interpolation gives 0.07i THz, and a supercell that holds that wave vector gives 0.14 THz. So that mode is an artefact of the interpolation.
In S424 54% of the rms force at 300 K isn't harmonic, so its values at that temperature and above are rough.
No separate long-range electric term is added to the phonons, so the splitting of longitudinal from transverse optical modes is missing at Γ and rough near it.

Wall time and hardware
The phonons, the pair distributions and the neutron spectra together, in the learned potential, for S424 (58 atoms in the cell): 64 s on one H100 and 20 CPU cores, both shared with up to five other calculations.
